# More states and competing phases in DFT: ErCrInO5

DFT here is VASP in r²SCAN+rVV10.

S2, as DFT relaxed it:
P-1; a 5.885, b 7.652, c 16.883, α 90.3, β 90.1, γ 90.3
Er 2i 0.004 0.662 0.074
Er 2i 0.001 0.102 0.172
Er 2i 0.995 0.373 0.415
Er 2i 0.997 0.808 0.325
Cr 2i 0.241 0.999 0.497
Cr 2i 0.759 0.459 0.242
Cr 2i 0.253 0.455 0.244
Cr 2i 0.748 0.996 0.001
In 2i 0.498 0.617 0.424
In 2i 0.502 0.090 0.338
In 2i 0.499 0.859 0.181
In 2i 0.497 0.392 0.079
O 2i 0.253 0.970 0.260
O 2i 0.748 0.500 0.500
O 2i 0.225 0.333 0.153
O 2i 0.771 0.890 0.100
O 2i 0.759 0.155 0.417
O 2i 0.234 0.592 0.340
O 2i 0.762 0.585 0.341
O 2i 0.255 0.165 0.422
O 2i 0.003 0.314 0.282
O 2i 0.008 0.866 0.453
O 2i 0.230 0.889 0.101
O 2i 0.753 0.316 0.158
O 2i 0.994 0.151 0.031
O 2i 0.995 0.614 0.208
O 2i 0.504 0.589 0.187
O 2i 0.491 0.138 0.033
O 2i 0.745 0.968 0.259
O 2i 0.250 0.501 0.998
O 2i 0.496 0.342 0.286
O 2i 0.500 0.887 0.439
Er has 6 to 8 O at 2.17–2.53 Å; Cr has 6 O at 1.78–2.06 Å; In has 5 or 6 O at 2.07–2.35 Å.

The relaxation of S2 on the coarser k-mesh, printed by the script:
step   energy/eV  volume/Å³  force/(eV/Å)  pressure/GPa  cycles
   1  -980.78895    763.365        0.2602         -0.66      32
   2  -980.84357    761.348        0.1437          0.01      18
   3  -980.83784    758.617        0.1321          0.21      18
   4   -980.8547     760.34        0.0623         0.023      17
   5  -980.85402    760.494         0.052        -0.116      19
   6  -980.85659    760.297        0.0093         0.065      23

VASP's OSZICAR for S2, on the final 4×3×2 k-mesh:
       N       E                     dE             d eps       ncg     rms          rms(c)
DAV:   1     0.175206689025E+05    0.17521E+05   -0.14436E+05 31575   0.568E+03
DAV:   2     0.725049801159E+04   -0.10270E+05   -0.90043E+04 25365   0.198E+03
DAV:   3     0.190961481484E+04   -0.53409E+04   -0.49789E+04 30345   0.102E+03
DAV:   4    -0.145497683706E+03   -0.20551E+04   -0.18717E+04 37005   0.726E+02
DAV:   5    -0.874825449680E+03   -0.72933E+03   -0.67706E+03 35385   0.558E+02
DAV:   6    -0.113306195406E+04   -0.25824E+03   -0.24330E+03 37260   0.371E+02    0.177E+02
DAV:   7    -0.957213538761E+03    0.17585E+03   -0.10896E+03 36390   0.266E+02    0.889E+01
DAV:   8    -0.967852687405E+03   -0.10639E+02   -0.33025E+02 38610   0.142E+02    0.580E+01
DAV:   9    -0.973807981073E+03   -0.59553E+01   -0.12125E+02 38370   0.843E+01    0.406E+01
DAV:  10    -0.978510461132E+03   -0.47025E+01   -0.63383E+01 38220   0.636E+01    0.301E+01
DAV:  11    -0.980491906833E+03   -0.19814E+01   -0.39601E+01 38640   0.429E+01    0.193E+01
DAV:  12    -0.981071656772E+03   -0.57975E+00   -0.91481E+00 38640   0.248E+01    0.146E+01
DAV:  13    -0.980752311666E+03    0.31935E+00   -0.42856E+00 38640   0.157E+01    0.104E+01
DAV:  14    -0.980791686757E+03   -0.39375E-01   -0.22138E+00 38640   0.105E+01    0.675E+00
DAV:  15    -0.980893450099E+03   -0.10176E+00   -0.14529E+00 38640   0.903E+00    0.196E+00
DAV:  16    -0.980918974652E+03   -0.25525E-01   -0.57326E-01 38640   0.685E+00    0.124E+00
DAV:  17    -0.980935185267E+03   -0.16211E-01   -0.21395E-01 38640   0.257E+00    0.839E-01
DAV:  18    -0.980940769107E+03   -0.55838E-02   -0.86646E-02 38640   0.170E+00    0.656E-01
DAV:  19    -0.980943975890E+03   -0.32068E-02   -0.43670E-02 38640   0.122E+00    0.512E-01
DAV:  20    -0.980945731309E+03   -0.17554E-02   -0.20887E-02 38640   0.873E-01    0.232E-01
DAV:  21    -0.980946520892E+03   -0.78958E-03   -0.96914E-03 38370   0.514E-01    0.120E-01
DAV:  22    -0.980946924825E+03   -0.40393E-03   -0.48949E-03 33600   0.449E-01    0.917E-02
DAV:  23    -0.980947139512E+03   -0.21469E-03   -0.25178E-03 37815   0.290E-01    0.754E-02
DAV:  24    -0.980947238676E+03   -0.99163E-04   -0.11057E-03 25200   0.162E-01    0.554E-02
DAV:  25    -0.980947279986E+03   -0.41310E-04   -0.53961E-04 22080   0.127E-01    0.330E-02
DAV:  26    -0.980947305373E+03   -0.25387E-04   -0.27851E-04 21165   0.900E-02    0.193E-02
DAV:  27    -0.980947319177E+03   -0.13804E-04   -0.13591E-04 20025   0.723E-02
   1 F= -.98094732E+03 E0= -.98094692E+03  d E =-.802842E-03  mag=    16.0001

S3, as DFT relaxed it:
P-1; a 5.905, b 7.490, c 8.500, α 90.7, β 90.7, γ 90.5
Er 2i 0.013 0.149 0.654
Er 2i 0.996 0.374 0.170
Cr 2i 0.749 0.494 0.503
Cr 2i 0.760 0.993 0.997
In 2i 0.502 0.380 0.850
In 2i 0.492 0.898 0.666
O 2i 0.996 0.657 0.563
O 2i 0.022 0.855 0.077
O 2i 0.253 0.506 0.995
O 2i 0.745 0.999 0.513
O 2i 0.224 0.612 0.305
O 2i 0.770 0.616 0.306
O 2i 0.266 0.172 0.158
O 2i 0.798 0.118 0.199
O 2i 0.504 0.109 0.886
O 2i 0.508 0.364 0.422
Er has 7 O at 2.19–2.63 Å; Cr has 6 O at 1.80–2.01 Å; In has 5 or 6 O at 2.06–2.43 Å.

The relaxation of S3 on the coarser k-mesh, printed by the script:
step   energy/eV  volume/Å³  force/(eV/Å)  pressure/GPa  cycles
   1  -490.30649    377.631         0.265        -0.628      30
   2  -490.34123    375.817        0.0535        -0.011      16
   3  -490.33805    375.168        0.0869         0.092      16
   4  -490.34295    375.726        0.0106         0.314      22
   5  -490.34198    376.432        0.0162        -0.328      26
   6  -490.34286    376.038        0.0071        -0.285      25
   7   -490.3428    375.879        0.0049         0.042      22

VASP's OSZICAR for S3, on the final 4×3×3 k-mesh:
       N       E                     dE             d eps       ncg     rms          rms(c)
DAV:   1     0.860328834948E+04    0.86033E+04   -0.75564E+04 21112   0.581E+03
DAV:   2     0.353818403232E+04   -0.50651E+04   -0.44993E+04 17256   0.198E+03
DAV:   3     0.904709140089E+03   -0.26335E+04   -0.24747E+04 21204   0.104E+03
DAV:   4    -0.844914762418E+02   -0.98920E+03   -0.90564E+03 24745   0.736E+02
DAV:   5    -0.433925873272E+03   -0.34943E+03   -0.32497E+03 23820   0.563E+02
DAV:   6    -0.566115724412E+03   -0.13219E+03   -0.12513E+03 25350   0.367E+02    0.115E+02
DAV:   7    -0.476011857188E+03    0.90104E+02   -0.50647E+02 23800   0.273E+02    0.618E+01
DAV:   8    -0.482397695356E+03   -0.63858E+01   -0.18209E+02 25688   0.143E+02    0.397E+01
DAV:   9    -0.486197675930E+03   -0.38000E+01   -0.61406E+01 25448   0.855E+01    0.295E+01
DAV:  10    -0.488631579184E+03   -0.24339E+01   -0.38128E+01 25264   0.607E+01    0.143E+01
DAV:  11    -0.489822181779E+03   -0.11906E+01   -0.14805E+01 25640   0.485E+01    0.115E+01
DAV:  12    -0.490277502146E+03   -0.45532E+00   -0.53830E+00 25684   0.176E+01    0.916E+00
DAV:  13    -0.490257351496E+03    0.20151E-01   -0.25175E+00 25664   0.150E+01    0.671E+00
DAV:  14    -0.490278373789E+03   -0.21022E-01   -0.19051E+00 25688   0.126E+01    0.292E+00
DAV:  15    -0.490345891897E+03   -0.67518E-01   -0.66544E-01 25384   0.762E+00    0.150E+00
DAV:  16    -0.490367821236E+03   -0.21929E-01   -0.24858E-01 25687   0.347E+00    0.748E-01
DAV:  17    -0.490374552788E+03   -0.67316E-02   -0.11268E-01 25688   0.292E+00    0.510E-01
DAV:  18    -0.490379178497E+03   -0.46257E-02   -0.57242E-02 25683   0.166E+00    0.349E-01
DAV:  19    -0.490381509859E+03   -0.23314E-02   -0.25941E-02 25384   0.144E+00    0.224E-01
DAV:  20    -0.490382671549E+03   -0.11617E-02   -0.12063E-02 24082   0.657E-01    0.161E-01
DAV:  21    -0.490383233660E+03   -0.56211E-03   -0.59539E-03 20448   0.506E-01    0.735E-02
DAV:  22    -0.490383547614E+03   -0.31395E-03   -0.30883E-03 23081   0.302E-01    0.823E-02
DAV:  23    -0.490383666512E+03   -0.11890E-03   -0.15099E-03 16120   0.283E-01    0.505E-02
DAV:  24    -0.490383733842E+03   -0.67331E-04   -0.78549E-04 15531   0.153E-01    0.324E-02
DAV:  25    -0.490383772037E+03   -0.38194E-04   -0.40224E-04 14728   0.125E-01    0.144E-02
DAV:  26    -0.490383791522E+03   -0.19485E-04   -0.20219E-04 13430   0.943E-02    0.130E-02
DAV:  27    -0.490383801275E+03   -0.97533E-05   -0.10135E-04 12976   0.799E-02    0.820E-03
DAV:  28    -0.490383806485E+03   -0.52099E-05   -0.52220E-05 12518   0.557E-02
   1 F= -.49038381E+03 E0= -.49038381E+03  d E =-.421482E-41  mag=     8.0000

S4, as DFT relaxed it:
P1; a 5.866, b 7.731, c 16.837, α 90.0, β 90.0, γ 90.2
Er 0.003 0.668 0.073
Er 0.001 0.101 0.173
Er 0.000 0.373 0.414
Er 0.000 0.801 0.324
Er 0.004 0.616 0.586
Er 0.001 0.334 0.930
Er 0.002 0.911 0.829
Er 0.499 0.905 0.661
Cr 0.244 0.995 0.498
Cr 0.757 0.455 0.243
Cr 0.253 0.453 0.244
Cr 0.748 0.998 0.001
Cr 0.254 0.003 0.001
Cr 0.755 0.548 0.759
Cr 0.247 0.548 0.760
Cr 0.764 0.001 0.503
In 0.501 0.617 0.427
In 0.502 0.089 0.339
In 0.501 0.856 0.182
In 0.501 0.391 0.079
In 0.001 0.198 0.678
In 0.502 0.615 0.922
In 0.502 0.152 0.818
In 0.501 0.375 0.578
O 0.255 0.968 0.261
O 0.748 0.492 0.501
O 0.234 0.326 0.155
O 0.772 0.891 0.102
O 0.759 0.155 0.421
O 0.238 0.586 0.342
O 0.764 0.584 0.342
O 0.256 0.165 0.425
O 0.003 0.312 0.283
O 0.009 0.874 0.449
O 0.231 0.890 0.102
O 0.760 0.319 0.157
O 0.997 0.150 0.033
O 0.000 0.610 0.208
O 0.504 0.587 0.187
O 0.495 0.141 0.033
O 0.747 0.967 0.261
O 0.250 0.504 0.000
O 0.500 0.340 0.287
O 0.500 0.886 0.438
O 0.250 0.044 0.739
O 0.753 0.503 0.001
O 0.235 0.405 0.661
O 0.748 0.824 0.572
O 0.770 0.113 0.899
O 0.251 0.696 0.841
O 0.757 0.693 0.842
O 0.233 0.112 0.899
O 0.002 0.402 0.798
O 0.005 0.852 0.968
O 0.246 0.831 0.577
O 0.768 0.404 0.662
O 0.996 0.123 0.554
O 0.001 0.687 0.716
O 0.503 0.645 0.709
O 0.504 0.106 0.561
O 0.754 0.042 0.739
O 0.254 0.494 0.502
O 0.500 0.420 0.818
O 0.508 0.863 0.970
Er has 6 to 8 O at 2.12–2.56 Å; Cr has 6 O at 1.78–2.09 Å; In has 5 or 6 O at 2.07–2.38 Å.

The relaxation of S4 on the coarser k-mesh, printed by the script:
step   energy/eV  volume/Å³  force/(eV/Å)  pressure/GPa  cycles
   1  -980.67642     765.71        0.2751        -0.701      32
   2  -980.74297    763.045        0.1098         0.005      17
   3  -980.74564    762.503        0.0904         0.122      16
   4  -980.74873    763.008         0.048         0.026      19
   5  -980.74875    763.008        0.0476          0.02      32
   6  -980.74902    763.065        0.0328         0.142      19
   7  -980.74796    764.051        0.0376        -0.192      16
   8  -980.74908    763.529        0.0159         -0.05      18

VASP's OSZICAR for S4, on the final 6×5×2 k-mesh:
       N       E                     dE             d eps       ncg     rms          rms(c)
DAV:   1     0.192125564850E+05    0.19213E+05   -0.12382E+05 68840   0.577E+03
DAV:   2     0.864662396920E+04   -0.10566E+05   -0.90529E+04 53270   0.206E+03
DAV:   3     0.244568169709E+04   -0.62009E+04   -0.58194E+04 61040   0.104E+03
DAV:   4     0.117285938951E+03   -0.23284E+04   -0.21400E+04 82390   0.799E+02
DAV:   5    -0.723509824267E+03   -0.84080E+03   -0.75816E+03 81890   0.598E+02
DAV:   6    -0.106136355773E+04   -0.33785E+03   -0.31168E+03 85560   0.421E+02    0.174E+02
DAV:   7    -0.935903341872E+03    0.12546E+03   -0.13736E+03 81820   0.304E+02    0.916E+01
DAV:   8    -0.959362493728E+03   -0.23459E+02   -0.48369E+02 87040   0.173E+02    0.563E+01
DAV:   9    -0.969389914114E+03   -0.10027E+02   -0.16986E+02 86740   0.974E+01    0.375E+01
DAV:  10    -0.976361311133E+03   -0.69714E+01   -0.88864E+01 85590   0.730E+01    0.300E+01
DAV:  11    -0.979066842662E+03   -0.27055E+01   -0.44827E+01 87020   0.453E+01    0.198E+01
DAV:  12    -0.980161337842E+03   -0.10945E+01   -0.16741E+01 87020   0.318E+01    0.165E+01
DAV:  13    -0.980490069208E+03   -0.32873E+00   -0.64444E+00 87040   0.160E+01    0.133E+01
DAV:  14    -0.980572827377E+03   -0.82758E-01   -0.40008E+00 85810   0.138E+01    0.109E+01
DAV:  15    -0.980601207539E+03   -0.28380E-01   -0.28909E+00 86430   0.107E+01    0.653E+00
DAV:  16    -0.980702726138E+03   -0.10152E+00   -0.11204E+00 86730   0.712E+00    0.278E+00
DAV:  17    -0.980761346223E+03   -0.58620E-01   -0.49122E-01 87040   0.459E+00    0.197E+00
DAV:  18    -0.980756996844E+03    0.43494E-02   -0.20004E-01 86210   0.324E+00    0.116E+00
DAV:  19    -0.980760365142E+03   -0.33683E-02   -0.12327E-01 87040   0.236E+00    0.573E-01
DAV:  20    -0.980766470390E+03   -0.61052E-02   -0.52008E-02 86610   0.163E+00    0.393E-01
DAV:  21    -0.980768572757E+03   -0.21024E-02   -0.21926E-02 87040   0.892E-01    0.218E-01
DAV:  22    -0.980769822362E+03   -0.12496E-02   -0.11185E-02 83620   0.544E-01    0.133E-01
DAV:  23    -0.980770458279E+03   -0.63592E-03   -0.56768E-03 83430   0.369E-01    0.919E-02
DAV:  24    -0.980770710368E+03   -0.25209E-03   -0.27654E-03 75360   0.298E-01    0.813E-02
DAV:  25    -0.980770839627E+03   -0.12926E-03   -0.13854E-03 55950   0.168E-01    0.524E-02
DAV:  26    -0.980770900502E+03   -0.60875E-04   -0.72167E-04 52060   0.145E-01    0.183E-02
DAV:  27    -0.980770935875E+03   -0.35372E-04   -0.36516E-04 46340   0.925E-02    0.110E-02
DAV:  28    -0.980770955085E+03   -0.19210E-04   -0.18831E-04 44600   0.769E-02    0.684E-03
DAV:  29    -0.980770965061E+03   -0.99764E-05   -0.97221E-05 42840   0.616E-02
   1 F= -.98077097E+03 E0= -.98075002E+03  d E =-.418861E-01  mag=    16.0000

S6, as DFT relaxed it:
Pnma; a 8.409, b 11.767, c 7.646, α 90.0, β 90.0, γ 90.0
Er 4c 0.334 0.750 0.674
Er 4c 0.153 0.750 0.112
Cr 8d 0.501 0.126 0.973
In 8d 0.845 0.997 0.116
O 8d 0.298 0.861 0.898
O 8d 0.167 0.877 0.330
O 4c 0.080 0.250 0.674
O 8d 0.898 0.007 0.383
O 8d 0.021 0.122 0.024
O 4c 0.067 0.750 0.624
Er has 6 or 8 O at 2.17–2.55 Å; Cr has 6 O at 1.78–1.99 Å; In has 5 O at 2.06–2.20 Å.

The relaxation of S6 on the coarser k-mesh, printed by the script:
step   energy/eV  volume/Å³  force/(eV/Å)  pressure/GPa  cycles
   1  -980.48019     760.88        0.2536        -0.562      32
   2  -980.55569    756.531        0.0458        -0.003      18
   3  -980.55785    756.105        0.0289         0.098      16
   4  -980.56074    756.568         0.005         -0.02      24

VASP's OSZICAR for S6, on the final 3×3×2 k-mesh:
       N       E                     dE             d eps       ncg     rms          rms(c)
DAV:   1     0.197431244122E+05    0.19743E+05   -0.12047E+05 16515   0.589E+03
DAV:   2     0.903728047996E+04   -0.10706E+05   -0.92508E+04 13014   0.209E+03
DAV:   3     0.259827746622E+04   -0.64390E+04   -0.60779E+04 14886   0.106E+03
DAV:   4     0.202912565610E+03   -0.23954E+04   -0.22173E+04 20214   0.840E+02
DAV:   5    -0.653279930963E+03   -0.85619E+03   -0.77172E+03 19953   0.621E+02
DAV:   6    -0.101496364330E+04   -0.36168E+03   -0.33026E+03 20754   0.437E+02    0.174E+02
DAV:   7    -0.923012556333E+03    0.91951E+02   -0.16026E+03 20358   0.319E+02    0.894E+01
DAV:   8    -0.953068902629E+03   -0.30056E+02   -0.56127E+02 21312   0.188E+02    0.551E+01
DAV:   9    -0.964517801354E+03   -0.11449E+02   -0.20255E+02 21312   0.104E+02    0.319E+01
DAV:  10    -0.973367319790E+03   -0.88495E+01   -0.99248E+01 20664   0.938E+01    0.179E+01
DAV:  11    -0.977328975484E+03   -0.39617E+01   -0.49229E+01 21312   0.507E+01    0.167E+01
DAV:  12    -0.979083276759E+03   -0.17543E+01   -0.20423E+01 21312   0.289E+01    0.139E+01
DAV:  13    -0.979934299144E+03   -0.85102E+00   -0.96222E+00 21312   0.198E+01    0.116E+01
DAV:  14    -0.980201793178E+03   -0.26749E+00   -0.55513E+00 21258   0.153E+01    0.516E+00
DAV:  15    -0.980388533153E+03   -0.18674E+00   -0.28724E+00 21159   0.110E+01    0.204E+00
DAV:  16    -0.980495544359E+03   -0.10701E+00   -0.13179E+00 20853   0.763E+00    0.167E+00
DAV:  17    -0.980553575022E+03   -0.58031E-01   -0.63652E-01 21240   0.386E+00    0.104E+00
DAV:  18    -0.980581505242E+03   -0.27930E-01   -0.32980E-01 20943   0.268E+00    0.713E-01
DAV:  19    -0.980598489140E+03   -0.16984E-01   -0.17659E-01 21222   0.190E+00    0.281E-01
DAV:  20    -0.980607542453E+03   -0.90533E-02   -0.89101E-02 20889   0.154E+00    0.240E-01
DAV:  21    -0.980612047009E+03   -0.45046E-02   -0.45652E-02 19071   0.885E-01    0.146E-01
DAV:  22    -0.980614471429E+03   -0.24244E-02   -0.23945E-02 17865   0.648E-01    0.988E-02
DAV:  23    -0.980615746698E+03   -0.12753E-02   -0.12621E-02 15993   0.456E-01    0.605E-02
DAV:  24    -0.980616385561E+03   -0.63886E-03   -0.66416E-03 14652   0.351E-01    0.334E-02
DAV:  25    -0.980616738699E+03   -0.35314E-03   -0.35581E-03 13923   0.223E-01    0.213E-02
DAV:  26    -0.980616930022E+03   -0.19132E-03   -0.18927E-03 12375   0.175E-01    0.161E-02
DAV:  27    -0.980617033034E+03   -0.10301E-03   -0.10105E-03 11763   0.125E-01    0.109E-02
DAV:  28    -0.980617087764E+03   -0.54730E-04   -0.54264E-04 11349   0.999E-02    0.700E-03
DAV:  29    -0.980617116036E+03   -0.28272E-04   -0.29162E-04 10899   0.768E-02    0.583E-03
DAV:  30    -0.980617131616E+03   -0.15581E-04   -0.15702E-04 10458   0.657E-02
   1 F= -.98061713E+03 E0= -.98061713E+03  d E =-.979119E-26  mag=    16.0000

S9, as DFT relaxed it:
Pc; a 5.909, b 17.030, c 7.453, α 90.0, β 90.6, γ 90.0
Er 2a 0.506 0.043 0.628
Er 2a 0.493 0.708 0.378
Er 2a 0.487 0.796 0.849
Er 2a 0.514 0.543 0.642
Cr 2a 0.748 0.629 0.017
Cr 2a 0.247 0.121 0.982
Cr 2a 0.742 0.874 0.496
Cr 2a 0.262 0.624 0.005
In 2a 0.991 0.048 0.385
In 2a 0.004 0.700 0.619
In 2a 0.006 0.792 0.101
In 2a 0.998 0.543 0.395
O 2a 0.755 0.710 0.167
O 2a 0.712 0.024 0.877
O 2a 0.292 0.723 0.129
O 2a 0.486 0.092 0.148
O 2a 0.508 0.844 0.337
O 2a 0.275 0.777 0.606
O 2a 0.263 0.970 0.360
O 2a 0.003 0.682 0.893
O 2a 0.991 0.077 0.115
O 2a 0.520 0.663 0.857
O 2a 0.735 0.782 0.619
O 2a 0.002 0.835 0.363
O 2a 0.757 0.624 0.510
O 2a 0.244 0.876 0.993
O 2a 0.751 0.869 0.993
O 2a 0.715 0.528 0.889
O 2a 0.488 0.590 0.160
O 2a 0.253 0.459 0.356
O 2a 0.003 0.574 0.125
O 2a 0.249 0.380 0.005
Er has 6 to 8 O at 2.20–2.60 Å; Cr has 6 O at 1.78–2.00 Å; In has 5 or 6 O at 2.06–2.44 Å.

The relaxation of S9 on the coarser k-mesh, printed by the script:
step   energy/eV  volume/Å³  force/(eV/Å)  pressure/GPa  cycles
   1  -980.48753    754.851        0.2661        -0.529      33
   2  -980.54625    749.908         0.182        -0.048      18
   3  -980.55231    749.846        0.1172         0.153      18
   4   -980.5678     749.96        0.0383        -0.037      29

VASP's OSZICAR for S9, on the final 4×3×2 k-mesh:
       N       E                     dE             d eps       ncg     rms          rms(c)
DAV:   1     0.177533789372E+05    0.17753E+05   -0.14124E+05 31065   0.572E+03
DAV:   2     0.733450011405E+04   -0.10419E+05   -0.91216E+04 25305   0.199E+03
DAV:   3     0.191914608122E+04   -0.54154E+04   -0.50526E+04 30210   0.103E+03
DAV:   4    -0.141942458256E+03   -0.20611E+04   -0.18784E+04 36885   0.729E+02
DAV:   5    -0.873395336617E+03   -0.73145E+03   -0.67787E+03 35670   0.559E+02
DAV:   6    -0.113144566997E+04   -0.25805E+03   -0.24290E+03 37260   0.372E+02    0.175E+02
DAV:   7    -0.956062912031E+03    0.17538E+03   -0.10910E+03 36210   0.266E+02    0.866E+01
DAV:   8    -0.967164589524E+03   -0.11102E+02   -0.33172E+02 38640   0.142E+02    0.565E+01
DAV:   9    -0.973003732641E+03   -0.58391E+01   -0.11865E+02 38460   0.838E+01    0.383E+01
DAV:  10    -0.977787475089E+03   -0.47837E+01   -0.63665E+01 38640   0.597E+01    0.220E+01
DAV:  11    -0.980071615844E+03   -0.22841E+01   -0.25249E+01 38640   0.420E+01    0.163E+01
DAV:  12    -0.980563195341E+03   -0.49158E+00   -0.83128E+00 38505   0.192E+01    0.128E+01
DAV:  13    -0.980374705026E+03    0.18849E+00   -0.41466E+00 38640   0.144E+01    0.958E+00
DAV:  14    -0.980484897308E+03   -0.11019E+00   -0.24081E+00 38640   0.915E+00    0.499E+00
DAV:  15    -0.980584831803E+03   -0.99934E-01   -0.97624E-01 37905   0.639E+00    0.143E+00
DAV:  16    -0.980619642162E+03   -0.34810E-01   -0.40696E-01 38640   0.413E+00    0.123E+00
DAV:  17    -0.980630840084E+03   -0.11198E-01   -0.17833E-01 38640   0.239E+00    0.816E-01
DAV:  18    -0.980634987147E+03   -0.41471E-02   -0.81841E-02 38580   0.160E+00    0.499E-01
DAV:  19    -0.980638432278E+03   -0.34451E-02   -0.40768E-02 38580   0.136E+00    0.336E-01
DAV:  20    -0.980640278516E+03   -0.18462E-02   -0.20171E-02 38610   0.906E-01    0.129E-01
DAV:  21    -0.980641182215E+03   -0.90370E-03   -0.98185E-03 38625   0.554E-01    0.974E-02
DAV:  22    -0.980641637764E+03   -0.45555E-03   -0.48396E-03 38340   0.368E-01    0.103E-01
DAV:  23    -0.980641868342E+03   -0.23058E-03   -0.21988E-03 26145   0.236E-01    0.123E-01
DAV:  24    -0.980641942245E+03   -0.73903E-04   -0.10900E-03 23235   0.177E-01    0.810E-02
DAV:  25    -0.980641976968E+03   -0.34723E-04   -0.59802E-04 23010   0.177E-01    0.498E-02
DAV:  26    -0.980642007073E+03   -0.30105E-04   -0.38582E-04 29115   0.126E-01    0.412E-02
DAV:  27    -0.980642017032E+03   -0.99589E-05   -0.13892E-04 19935   0.771E-02
   1 F= -.98064202E+03 E0= -.98064202E+03  d E =-.175303E-13  mag=    16.0006

S10, as DFT relaxed it:
P-1; a 5.896, b 7.548, c 8.483, α 89.1, β 89.5, γ 89.8
Er 2i 0.006 0.655 0.850
Er 2i 0.004 0.125 0.670
Cr 2i 0.747 0.005 0.999
Cr 2i 0.240 0.504 0.497
In 2i 0.506 0.602 0.167
In 2i 0.494 0.123 0.352
O 2i 0.747 0.998 0.496
O 2i 0.254 0.502 0.011
O 2i 0.738 0.330 0.657
O 2i 0.233 0.889 0.806
O 2i 0.223 0.113 0.195
O 2i 0.788 0.630 0.308
O 2i 0.020 0.359 0.418
O 2i 0.995 0.844 0.065
O 2i 0.500 0.608 0.617
O 2i 0.509 0.137 0.925
Er has 6 or 7 O at 2.21–2.51 Å; Cr has 6 O at 1.80–2.02 Å; In has 5 or 6 O at 2.06–2.41 Å.

The relaxation of S10 on the coarser k-mesh, printed by the script:
step   energy/eV  volume/Å³  force/(eV/Å)  pressure/GPa  cycles
   1    -490.239    379.112        0.2637        -0.588      30
   2  -490.27472    377.447          0.04         0.025      15

VASP's OSZICAR for S10, on the final 4×3×3 k-mesh:
       N       E                     dE             d eps       ncg     rms          rms(c)
DAV:   1     0.862662341957E+04    0.86266E+04   -0.75276E+04 21070   0.579E+03
DAV:   2     0.356491816347E+04   -0.50617E+04   -0.44942E+04 17218   0.200E+03
DAV:   3     0.918846328773E+03   -0.26461E+04   -0.24854E+04 21180   0.105E+03
DAV:   4    -0.784901584445E+02   -0.99734E+03   -0.91344E+03 24730   0.738E+02
DAV:   5    -0.431376156644E+03   -0.35289E+03   -0.32848E+03 23652   0.564E+02
DAV:   6    -0.566295901657E+03   -0.13492E+03   -0.12751E+03 25440   0.370E+02    0.115E+02
DAV:   7    -0.475683801717E+03    0.90612E+02   -0.50329E+02 23800   0.275E+02    0.624E+01
DAV:   8    -0.482508179560E+03   -0.68244E+01   -0.18609E+02 25672   0.143E+02    0.399E+01
DAV:   9    -0.486262432965E+03   -0.37543E+01   -0.61584E+01 25480   0.873E+01    0.302E+01
DAV:  10    -0.488226481317E+03   -0.19640E+01   -0.34717E+01 25484   0.599E+01    0.160E+01
DAV:  11    -0.489776644675E+03   -0.15502E+01   -0.14531E+01 25384   0.402E+01    0.118E+01
DAV:  12    -0.490196044084E+03   -0.41940E+00   -0.52991E+00 25686   0.211E+01    0.863E+00
DAV:  13    -0.490112317174E+03    0.83727E-01   -0.28102E+00 25656   0.176E+01    0.572E+00
DAV:  14    -0.490209543729E+03   -0.97227E-01   -0.13639E+00 25384   0.965E+00    0.355E+00
DAV:  15    -0.490272267593E+03   -0.62724E-01   -0.70590E-01 25688   0.686E+00    0.105E+00
DAV:  16    -0.490297139463E+03   -0.24872E-01   -0.30321E-01 25688   0.542E+00    0.625E-01
DAV:  17    -0.490307634015E+03   -0.10495E-01   -0.13151E-01 25688   0.240E+00    0.402E-01
DAV:  18    -0.490312660585E+03   -0.50266E-02   -0.64168E-02 25399   0.175E+00    0.305E-01
DAV:  19    -0.490315841304E+03   -0.31807E-02   -0.32405E-02 25504   0.120E+00    0.131E-01
DAV:  20    -0.490317413911E+03   -0.15726E-02   -0.15827E-02 25325   0.781E-01    0.116E-01
DAV:  21    -0.490318189683E+03   -0.77577E-03   -0.80044E-03 22792   0.495E-01    0.429E-02
DAV:  22    -0.490318595126E+03   -0.40544E-03   -0.40947E-03 19371   0.366E-01    0.513E-02
DAV:  23    -0.490318795488E+03   -0.20036E-03   -0.21008E-03 16648   0.262E-01    0.225E-02
DAV:  24    -0.490318901617E+03   -0.10613E-03   -0.10865E-03 15139   0.177E-01    0.181E-02
DAV:  25    -0.490318959024E+03   -0.57407E-04   -0.55855E-04 14600   0.137E-01    0.996E-03
DAV:  26    -0.490318987145E+03   -0.28121E-04   -0.28968E-04 14011   0.956E-02    0.652E-03
DAV:  27    -0.490319001957E+03   -0.14812E-04   -0.15091E-04 13432   0.833E-02    0.281E-03
DAV:  28    -0.490319009762E+03   -0.78057E-05   -0.79272E-05 12948   0.582E-02
   1 F= -.49031901E+03 E0= -.49031901E+03  d E =-.348675E-33  mag=     8.0000

S12, as DFT relaxed it:
P21/c; a 5.912, b 8.508, c 7.444, α 90.0, β 90.6, γ 90.0
Er 4e 0.511 0.836 0.635
Cr 4e 0.745 0.005 0.007
In 4e 0.994 0.842 0.390
O 4e 0.745 0.177 0.146
O 4e 0.712 0.802 0.883
O 4e 0.485 0.932 0.153
O 4e 0.003 0.101 0.881
O 4e 0.754 0.007 0.502
Er has 7 O at 2.21–2.52 Å; Cr has 6 O at 1.79–1.99 Å; In has 5 O at 2.07–2.17 Å.

The relaxation of S12 on the coarser k-mesh, printed by the script:
step   energy/eV  volume/Å³  force/(eV/Å)  pressure/GPa  cycles
   1  -490.23179    376.859        0.2578        -0.614      31
   2  -490.27037    374.875        0.0568        -0.018      18
   3  -490.26572    373.501        0.0937         0.131      17
   4  -490.27422    374.405         0.012         0.063      16

VASP's OSZICAR for S12, on the final 4×3×3 k-mesh:
       N       E                     dE             d eps       ncg     rms          rms(c)
DAV:   1     0.858681889039E+04    0.85868E+04   -0.75176E+04 15612   0.576E+03
DAV:   2     0.352402862245E+04   -0.50628E+04   -0.44857E+04 12582   0.196E+03
DAV:   3     0.886747279984E+03   -0.26373E+04   -0.24781E+04 15560   0.102E+03
DAV:   4    -0.944115031125E+02   -0.98116E+03   -0.89729E+03 18296   0.732E+02
DAV:   5    -0.435694562408E+03   -0.34128E+03   -0.31518E+03 17688   0.554E+02
DAV:   6    -0.569533027889E+03   -0.13384E+03   -0.12655E+03 18960   0.362E+02    0.113E+02
DAV:   7    -0.476201965329E+03    0.93331E+02   -0.48803E+02 17568   0.273E+02    0.619E+01
DAV:   8    -0.483028984891E+03   -0.68270E+01   -0.17788E+02 19040   0.139E+02    0.399E+01
DAV:   9    -0.486493260483E+03   -0.34643E+01   -0.58984E+01 18848   0.867E+01    0.293E+01
DAV:  10    -0.488812166374E+03   -0.23189E+01   -0.36917E+01 18712   0.595E+01    0.143E+01
DAV:  11    -0.489927009032E+03   -0.11148E+01   -0.14039E+01 19000   0.482E+01    0.117E+01
DAV:  12    -0.490328337867E+03   -0.40133E+00   -0.48865E+00 19040   0.168E+01    0.966E+00
DAV:  13    -0.490240392780E+03    0.87945E-01   -0.22833E+00 19000   0.149E+01    0.697E+00
DAV:  14    -0.490214068794E+03    0.26324E-01   -0.20074E+00 19040   0.139E+01    0.295E+00
DAV:  15    -0.490278626192E+03   -0.64557E-01   -0.64760E-01 18808   0.786E+00    0.183E+00
DAV:  16    -0.490298925660E+03   -0.20299E-01   -0.22522E-01 19040   0.326E+00    0.773E-01
DAV:  17    -0.490301608674E+03   -0.26830E-02   -0.98812E-02 19024   0.313E+00    0.546E-01
DAV:  18    -0.490305136102E+03   -0.35274E-02   -0.49792E-02 18856   0.151E+00    0.364E-01
DAV:  19    -0.490307171869E+03   -0.20358E-02   -0.19922E-02 18960   0.125E+00    0.243E-01
DAV:  20    -0.490308016607E+03   -0.84474E-03   -0.91432E-03 18568   0.593E-01    0.169E-01
DAV:  21    -0.490308362557E+03   -0.34595E-03   -0.45500E-03 15080   0.508E-01    0.839E-02
DAV:  22    -0.490308604360E+03   -0.24180E-03   -0.24536E-03 16408   0.299E-01    0.785E-02
DAV:  23    -0.490308674690E+03   -0.70330E-04   -0.11193E-03 13864   0.302E-01    0.548E-02
DAV:  24    -0.490308720920E+03   -0.46230E-04   -0.54951E-04 11480   0.125E-01    0.383E-02
DAV:  25    -0.490308747133E+03   -0.26213E-04   -0.30050E-04 12184   0.110E-01    0.148E-02
DAV:  26    -0.490308760655E+03   -0.13522E-04   -0.13876E-04  9824   0.847E-02    0.148E-02
DAV:  27    -0.490308766973E+03   -0.63182E-05   -0.69477E-05  9608   0.711E-02
   1 F= -.49030877E+03 E0= -.49030877E+03  d E =-.306649E-61  mag=     8.0000

S102, as DFT relaxed it:
P1; a 5.803, b 7.756, c 17.025, α 93.9, β 90.1, γ 90.2
Er 0.997 0.407 0.086
Er 0.000 0.818 0.184
Er 0.003 0.613 0.415
Er 0.998 0.161 0.323
Er 0.996 0.385 0.585
Er 0.995 0.838 0.676
Er 0.999 0.592 0.914
Er 0.000 0.180 0.816
Cr 0.759 0.999 0.497
Cr 0.255 0.476 0.247
Cr 0.742 0.487 0.249
Cr 0.243 0.005 0.002
Cr 0.755 0.994 0.998
Cr 0.255 0.522 0.753
Cr 0.742 0.511 0.751
Cr 0.240 0.999 0.503
In 0.500 0.363 0.428
In 0.495 0.883 0.336
In 0.500 0.070 0.168
In 0.500 0.666 0.066
In 0.499 0.333 0.933
In 0.497 0.928 0.832
In 0.502 0.114 0.664
In 0.497 0.635 0.571
O 0.743 0.991 0.258
O 0.250 0.499 0.500
O 0.759 0.586 0.152
O 0.268 0.895 0.096
O 0.240 0.831 0.416
O 0.766 0.383 0.346
O 0.232 0.387 0.346
O 0.742 0.822 0.423
O 0.002 0.636 0.283
O 0.989 0.123 0.452
O 0.008 0.142 0.036
O 0.237 0.589 0.153
O 0.990 0.857 0.964
O 0.991 0.326 0.211
O 0.487 0.333 0.211
O 0.732 0.899 0.097
O 0.253 0.994 0.256
O 0.747 0.500 0.000
O 0.507 0.624 0.284
O 0.498 0.099 0.438
O 0.744 0.005 0.744
O 0.252 0.499 0.000
O 0.765 0.615 0.654
O 0.257 0.177 0.577
O 0.267 0.099 0.903
O 0.760 0.413 0.847
O 0.238 0.409 0.847
O 0.497 0.843 0.960
O 0.993 0.673 0.788
O 0.730 0.104 0.904
O 0.760 0.165 0.584
O 0.230 0.612 0.654
O 0.010 0.875 0.548
O 0.002 0.362 0.717
O 0.506 0.374 0.716
O 0.500 0.899 0.561
O 0.253 0.007 0.741
O 0.747 0.499 0.500
O 0.488 0.666 0.789
O 0.502 0.156 0.040
Er has 6 or 7 O at 2.17–2.48 Å; Cr has 6 O at 1.81–2.05 Å; In has 5 to 7 O at 2.06–2.35 Å.

The relaxation of S102 on the coarser k-mesh, printed by the script:
step   energy/eV  volume/Å³  force/(eV/Å)  pressure/GPa  cycles
   1  -980.26497     766.18        0.2767        -0.499      34
   2  -980.32618    764.133        0.0945        -0.035      15
   3  -980.32641    763.632        0.0855         0.082      24
   4   -980.3298    763.962        0.0258         0.499      16
   5  -980.32561    765.956        0.0704        -0.778      28
   6  -980.32884    764.588        0.0109        -0.128      23
   7    -980.329    764.494        0.0063        -0.104      21

VASP's OSZICAR for S102, on the final 4×3×2 k-mesh:
       N       E                     dE             d eps       ncg     rms          rms(c)
DAV:   1     0.175962589305E+05    0.17596E+05   -0.14358E+05 31350   0.568E+03
DAV:   2     0.731761957450E+04   -0.10279E+05   -0.89954E+04 25005   0.199E+03
DAV:   3     0.190780686268E+04   -0.54098E+04   -0.50538E+04 30570   0.102E+03
DAV:   4    -0.147555045183E+03   -0.20554E+04   -0.18742E+04 36930   0.727E+02
DAV:   5    -0.875015879667E+03   -0.72746E+03   -0.67497E+03 35565   0.559E+02
DAV:   6    -0.113281255085E+04   -0.25780E+03   -0.24293E+03 37170   0.372E+02    0.179E+02
DAV:   7    -0.956355460989E+03    0.17646E+03   -0.11066E+03 36450   0.267E+02    0.913E+01
DAV:   8    -0.968269460458E+03   -0.11914E+02   -0.33646E+02 38640   0.143E+02    0.615E+01
DAV:   9    -0.978266950294E+03   -0.99975E+01   -0.12854E+02 38295   0.904E+01    0.538E+01
DAV:  10    -0.975879029234E+03    0.23879E+01   -0.58250E+01 38115   0.687E+01    0.320E+01
DAV:  11    -0.980653806619E+03   -0.47748E+01   -0.37441E+01 38295   0.427E+01    0.266E+01
DAV:  12    -0.980465302344E+03    0.18850E+00   -0.14490E+01 37830   0.320E+01    0.164E+01
DAV:  13    -0.980360073338E+03    0.10523E+00   -0.44788E+00 38430   0.181E+01    0.122E+01
DAV:  14    -0.980287030531E+03    0.73043E-01   -0.26725E+00 38325   0.134E+01    0.884E+00
DAV:  15    -0.980334000932E+03   -0.46970E-01   -0.14147E+00 38595   0.843E+00    0.557E+00
DAV:  16    -0.980417279438E+03   -0.83279E-01   -0.71067E-01 38640   0.650E+00    0.151E+00
DAV:  17    -0.980440007479E+03   -0.22728E-01   -0.28315E-01 38640   0.407E+00    0.113E+00
DAV:  18    -0.980438707861E+03    0.12996E-02   -0.10375E-01 38640   0.242E+00    0.706E-01
DAV:  19    -0.980443233002E+03   -0.45251E-02   -0.52138E-02 38640   0.132E+00    0.408E-01
DAV:  20    -0.980445503982E+03   -0.22710E-02   -0.22226E-02 38640   0.978E-01    0.293E-01
DAV:  21    -0.980446626245E+03   -0.11223E-02   -0.10829E-02 38640   0.620E-01    0.134E-01
DAV:  22    -0.980447173892E+03   -0.54765E-03   -0.56071E-03 36030   0.484E-01    0.112E-01
DAV:  23    -0.980447373416E+03   -0.19952E-03   -0.26794E-03 37740   0.341E-01    0.724E-02
DAV:  24    -0.980447483428E+03   -0.11001E-03   -0.11687E-03 28050   0.167E-01    0.589E-02
DAV:  25    -0.980447531250E+03   -0.47822E-04   -0.57438E-04 23295   0.125E-01    0.382E-02
DAV:  26    -0.980447567340E+03   -0.36090E-04   -0.28619E-04 20715   0.976E-02    0.205E-02
DAV:  27    -0.980447582223E+03   -0.14883E-04   -0.14569E-04 19830   0.796E-02
   1 F= -.98044758E+03 E0= -.98044758E+03  d E =-.185938E-06  mag=    16.0000

S168, as DFT relaxed it:
C2; a 11.013, b 5.738, c 6.194, α 90.0, β 96.4, γ 90.0
Er 4c 0.343 0.300 0.462
Cr 4c 0.245 0.034 0.000
In 4c 0.047 0.300 0.261
O 4c 0.355 0.297 0.087
O 4c 0.376 0.792 0.061
O 4c 0.295 0.552 0.714
O 4c 0.202 0.548 0.281
O 2b 0.000 0.054 0.500
O 2b 0.000 0.547 0.500
Er has 7 O at 2.23–2.34 Å; Cr has 6 O at 1.80–2.01 Å; In has 6 O at 2.13–2.25 Å.

The relaxation of S168 on the coarser k-mesh, printed by the script:
step   energy/eV  volume/Å³  force/(eV/Å)  pressure/GPa  cycles
   1  -245.03808    195.254        0.2651         -0.66      27
   2   -245.0542    194.566        0.0879         0.048      14
   3  -245.05515    194.508         0.043          0.07      26
   4  -245.05572    194.575        0.0074         0.399      15
   5  -245.05325    195.244        0.0446        -0.698      20
   6  -245.05527     194.78        0.0069         -0.27      13
   7   -245.0555    194.693        0.0073        -0.273      23
   8   -245.0519    193.868        0.1182          0.59      14
   9  -245.05566     194.51        0.0053        -0.149      19
  10  -245.05593    194.384        0.0285         1.503      17
  11  -245.05567    194.495        0.0109         -0.01      23

VASP's OSZICAR for S168, on the final 5×4×4 k-mesh:
       N       E                     dE             d eps       ncg     rms          rms(c)
DAV:   1     0.340937628326E+04    0.34094E+04   -0.49068E+04 23058   0.561E+03
DAV:   2     0.939319924737E+03   -0.24701E+04   -0.23058E+04 25744   0.176E+03
DAV:   3     0.642619361077E+02   -0.87506E+03   -0.81965E+03 27556   0.889E+02
DAV:   4    -0.221304971337E+03   -0.28557E+03   -0.26483E+03 28153   0.562E+02
DAV:   5    -0.294066844316E+03   -0.72762E+02   -0.69481E+02 28104   0.371E+02
DAV:   6    -0.316888580391E+03   -0.22822E+02   -0.22236E+02 29232   0.197E+02    0.762E+01
DAV:   7    -0.243738959361E+03    0.73150E+02   -0.17172E+02 28514   0.185E+02    0.455E+01
DAV:   8    -0.244039599034E+03   -0.30064E+00   -0.36359E+01 29232   0.833E+01    0.341E+01
DAV:   9    -0.244485726897E+03   -0.44613E+00   -0.12137E+01 29232   0.648E+01    0.242E+01
DAV:  10    -0.245173326378E+03   -0.68760E+00   -0.12158E+01 29232   0.531E+01    0.100E+01
DAV:  11    -0.245275441104E+03   -0.10211E+00   -0.33268E+00 28992   0.367E+01    0.731E+00
DAV:  12    -0.245088697952E+03    0.18674E+00   -0.90405E-01 29216   0.177E+01    0.458E+00
DAV:  13    -0.245051094380E+03    0.37604E-01   -0.32286E-01 29224   0.867E+00    0.359E+00
DAV:  14    -0.245062922574E+03   -0.11828E-01   -0.33706E-01 29232   0.948E+00    0.945E-01
DAV:  15    -0.245053945473E+03    0.89771E-02   -0.12128E-01 29112   0.757E+00    0.694E-01
DAV:  16    -0.245055591376E+03   -0.16459E-02   -0.24357E-02 29232   0.183E+00    0.287E-01
DAV:  17    -0.245056044435E+03   -0.45306E-03   -0.63113E-03 28896   0.147E+00    0.126E-01
DAV:  18    -0.245056188985E+03   -0.14455E-03   -0.18300E-03 29232   0.523E-01    0.124E-01
DAV:  19    -0.245056196686E+03   -0.77014E-05   -0.72466E-04 25001   0.333E-01    0.566E-02
DAV:  20    -0.245056222349E+03   -0.25662E-04   -0.39990E-04 27208   0.245E-01    0.356E-02
DAV:  21    -0.245056239759E+03   -0.17410E-04   -0.15417E-04 25217   0.150E-01    0.163E-02
DAV:  22    -0.245056245784E+03   -0.60254E-05   -0.49406E-05 15272   0.780E-02    0.148E-02
DAV:  23    -0.245056248494E+03   -0.27103E-05   -0.22081E-05 14912   0.782E-02
   1 F= -.24505625E+03 E0= -.24505625E+03  d E =-.247028E-56  mag=     3.9999

S170, as DFT relaxed it:
P21/c; a 7.747, b 5.781, c 11.000, α 90.0, β 129.1, γ 90.0
Er 4e 0.464 0.999 0.137
Cr 4e 0.002 0.743 0.995
In 4e 0.246 0.996 0.331
O 4e 0.078 0.001 0.920
O 4e 0.284 0.763 0.192
O 4e 0.714 0.766 0.811
O 4e 0.919 0.491 0.071
O 4e 0.504 0.756 0.502
Er has 7 O at 2.24–2.38 Å; Cr has 6 O at 1.81–2.04 Å; In has 6 O at 2.13–2.27 Å.

The relaxation of S170 on the coarser k-mesh, printed by the script:
step   energy/eV  volume/Å³  force/(eV/Å)  pressure/GPa  cycles
   1  -490.06686    383.547        0.2401        -0.441      31
   2  -490.09167    382.528        0.0446        -0.016      14
   3  -490.09236    382.416        0.0121         0.044      22

VASP's OSZICAR for S170, on the final 4×3×3 k-mesh:
       N       E                     dE             d eps       ncg     rms          rms(c)
DAV:   1     0.855657949672E+04    0.85566E+04   -0.75848E+04 16720   0.574E+03
DAV:   2     0.349682668843E+04   -0.50598E+04   -0.44995E+04 13558   0.194E+03
DAV:   3     0.873110021755E+03   -0.26237E+04   -0.24683E+04 16848   0.102E+03
DAV:   4    -0.986000701279E+02   -0.97171E+03   -0.88841E+03 19636   0.727E+02
DAV:   5    -0.439170070883E+03   -0.34057E+03   -0.31476E+03 19008   0.553E+02
DAV:   6    -0.571158307288E+03   -0.13199E+03   -0.12492E+03 20240   0.360E+02    0.117E+02
DAV:   7    -0.476095934430E+03    0.95062E+02   -0.50918E+02 18736   0.273E+02    0.654E+01
DAV:   8    -0.483007565789E+03   -0.69116E+01   -0.17562E+02 20400   0.136E+02    0.429E+01
DAV:   9    -0.485863281265E+03   -0.28557E+01   -0.61273E+01 20184   0.873E+01    0.284E+01
DAV:  10    -0.488672661724E+03   -0.28094E+01   -0.36107E+01 20400   0.556E+01    0.141E+01
DAV:  11    -0.489691143769E+03   -0.10185E+01   -0.13795E+01 20368   0.490E+01    0.107E+01
DAV:  12    -0.490051056897E+03   -0.35991E+00   -0.49186E+00 20400   0.161E+01    0.884E+00
DAV:  13    -0.490008473366E+03    0.42584E-01   -0.23261E+00 20392   0.144E+01    0.637E+00
DAV:  14    -0.490093908757E+03   -0.85435E-01   -0.21016E+00 20400   0.139E+01    0.181E+00
DAV:  15    -0.490119431561E+03   -0.25523E-01   -0.71647E-01 19920   0.995E+00    0.105E+00
DAV:  16    -0.490141737453E+03   -0.22306E-01   -0.22722E-01 19984   0.326E+00    0.683E-01
DAV:  17    -0.490150275522E+03   -0.85381E-02   -0.90189E-02 20256   0.204E+00    0.595E-01
DAV:  18    -0.490153586077E+03   -0.33106E-02   -0.43238E-02 19872   0.127E+00    0.360E-01
DAV:  19    -0.490155480839E+03   -0.18948E-02   -0.20625E-02 20088   0.102E+00    0.218E-01
DAV:  20    -0.490156409646E+03   -0.92881E-03   -0.98004E-03 20256   0.550E-01    0.133E-01
DAV:  21    -0.490156856845E+03   -0.44720E-03   -0.46879E-03 16960   0.422E-01    0.721E-02
DAV:  22    -0.490157072518E+03   -0.21567E-03   -0.22105E-03 13928   0.249E-01    0.492E-02
DAV:  23    -0.490157177607E+03   -0.10509E-03   -0.10795E-03 12192   0.191E-01    0.216E-02
DAV:  24    -0.490157230603E+03   -0.52996E-04   -0.53181E-04 11288   0.133E-01    0.146E-02
DAV:  25    -0.490157255387E+03   -0.24784E-04   -0.26367E-04 11024   0.106E-01    0.104E-02
DAV:  26    -0.490157267642E+03   -0.12255E-04   -0.13048E-04 10536   0.718E-02    0.654E-03
DAV:  27    -0.490157272946E+03   -0.53044E-05   -0.65490E-05 10256   0.667E-02
   1 F= -.49015727E+03 E0= -.49015727E+03  d E =-.963681E-20  mag=     8.0000

S327, as DFT relaxed it:
P1; a 5.904, b 7.623, c 16.822, α 91.1, β 90.1, γ 90.2
Er 0.997 0.403 0.079
Er 0.996 0.849 0.179
Er 0.992 0.610 0.417
Er 0.992 0.175 0.319
Er 0.991 0.367 0.588
Er 0.997 0.829 0.668
Er 0.994 0.099 0.833
Er 0.488 0.092 0.667
Cr 0.747 0.987 0.495
Cr 0.252 0.521 0.250
Cr 0.746 0.513 0.247
Cr 0.242 0.044 0.011
Cr 0.496 0.881 0.339
Cr 0.749 0.045 0.011
Cr 0.237 0.464 0.758
Cr 0.749 0.464 0.759
In 0.499 0.369 0.427
In 0.495 0.111 0.179
In 0.496 0.650 0.068
In 0.995 0.693 0.928
In 0.240 0.989 0.495
In 0.494 0.404 0.917
In 0.496 0.864 0.828
In 0.498 0.603 0.585
O 0.733 0.994 0.258
O 0.250 0.480 0.505
O 0.769 0.623 0.147
O 0.234 0.180 0.099
O 0.264 0.808 0.397
O 0.765 0.410 0.347
O 0.227 0.404 0.347
O 0.721 0.821 0.402
O 0.990 0.665 0.280
O 0.972 0.127 0.443
O 0.760 0.179 0.099
O 0.224 0.620 0.147
O 0.995 0.891 0.044
O 0.001 0.364 0.215
O 0.505 0.377 0.216
O 0.495 0.917 0.068
O 0.257 0.997 0.258
O 0.745 0.535 0.990
O 0.490 0.666 0.280
O 0.510 0.092 0.421
O 0.746 0.962 0.745
O 0.246 0.535 0.989
O 0.771 0.598 0.663
O 0.182 0.123 0.601
O 0.230 0.902 0.911
O 0.739 0.311 0.838
O 0.246 0.312 0.837
O 0.762 0.902 0.910
O 0.994 0.608 0.801
O 0.996 0.184 0.970
O 0.722 0.155 0.568
O 0.220 0.601 0.662
O 0.955 0.829 0.532
O 0.988 0.320 0.718
O 0.492 0.362 0.704
O 0.508 0.871 0.562
O 0.247 0.959 0.749
O 0.738 0.490 0.503
O 0.493 0.594 0.815
O 0.496 0.151 0.966
Er has 5 to 8 O at 2.13–2.60 Å; Cr has 4 or 6 O at 1.76–2.11 Å, not counting any longer bonds; In has 5 or 6 O at 2.04–2.44 Å.

The relaxation of S327 on the coarser k-mesh, printed by the script:
step   energy/eV  volume/Å³  force/(eV/Å)  pressure/GPa  cycles
   1  -979.58843    761.461        0.3843         -0.76      32
   2  -979.67618    756.257        0.1956         0.033      18
   3  -979.67601    757.185        0.0997         0.153      16
   4  -979.68269    756.934        0.0398        -0.057      54

VASP's OSZICAR for S327, on the final 4×3×2 k-mesh:
       N       E                     dE             d eps       ncg     rms          rms(c)
DAV:   1     0.175894029762E+05    0.17589E+05   -0.14375E+05 31440   0.570E+03
DAV:   2     0.731100342170E+04   -0.10278E+05   -0.90011E+04 25140   0.200E+03
DAV:   3     0.192225579042E+04   -0.53887E+04   -0.50270E+04 30135   0.103E+03
DAV:   4    -0.139848777837E+03   -0.20621E+04   -0.18799E+04 36885   0.727E+02
DAV:   5    -0.873667496098E+03   -0.73382E+03   -0.68062E+03 35685   0.559E+02
DAV:   6    -0.113122366331E+04   -0.25756E+03   -0.24295E+03 37200   0.374E+02    0.178E+02
DAV:   7    -0.954581944945E+03    0.17664E+03   -0.11057E+03 36240   0.266E+02    0.893E+01
DAV:   8    -0.966610890439E+03   -0.12029E+02   -0.33596E+02 38640   0.142E+02    0.585E+01
DAV:   9    -0.972274390251E+03   -0.56635E+01   -0.11884E+02 38535   0.837E+01    0.395E+01
DAV:  10    -0.977144299873E+03   -0.48699E+01   -0.66499E+01 38370   0.617E+01    0.249E+01
DAV:  11    -0.979341297997E+03   -0.21970E+01   -0.29200E+01 38580   0.434E+01    0.179E+01
DAV:  12    -0.979799583496E+03   -0.45829E+00   -0.85727E+00 38640   0.220E+01    0.136E+01
DAV:  13    -0.979694082582E+03    0.10550E+00   -0.39134E+00 38580   0.142E+01    0.112E+01
DAV:  14    -0.979616569426E+03    0.77513E-01   -0.24227E+00 38640   0.101E+01    0.736E+00
DAV:  15    -0.979697660436E+03   -0.81091E-01   -0.11290E+00 38535   0.764E+00    0.318E+00
DAV:  16    -0.979766210877E+03   -0.68550E-01   -0.61332E-01 38640   0.458E+00    0.146E+00
DAV:  17    -0.979761585274E+03    0.46256E-02   -0.23514E-01 38625   0.464E+00    0.923E-01
DAV:  18    -0.979769398048E+03   -0.78128E-02   -0.95590E-02 38640   0.141E+00    0.748E-01
DAV:  19    -0.979770801989E+03   -0.14039E-02   -0.39505E-02 38640   0.117E+00    0.553E-01
DAV:  20    -0.979772839870E+03   -0.20379E-02   -0.21312E-02 38640   0.812E-01    0.395E-01
DAV:  21    -0.979773305224E+03   -0.46535E-03   -0.11123E-02 37740   0.694E-01    0.188E-01
DAV:  22    -0.979773799760E+03   -0.49454E-03   -0.58776E-03 38640   0.411E-01    0.134E-01
DAV:  23    -0.979773898079E+03   -0.98318E-04   -0.21787E-03 38145   0.282E-01    0.868E-02
DAV:  24    -0.979773953294E+03   -0.55215E-04   -0.10289E-03 28365   0.184E-01    0.592E-02
DAV:  25    -0.979774012456E+03   -0.59163E-04   -0.45640E-04 21975   0.166E-01    0.494E-02
DAV:  26    -0.979774029198E+03   -0.16742E-04   -0.22378E-04 20100   0.906E-02    0.256E-02
DAV:  27    -0.979774037915E+03   -0.87171E-05   -0.12042E-04 20130   0.684E-02
   1 F= -.97977404E+03 E0= -.97977404E+03  d E =-.652681E-18  mag=    16.0000

S800, as DFT relaxed it:
P21/m; a 5.239, b 12.220, c 5.524, α 90.0, β 90.1, γ 90.0
Er 2e 0.017 0.250 0.249
Er 2e 0.475 0.250 0.737
Cr 4f 0.498 0.405 0.178
In 4f 0.990 0.419 0.706
O 4f 0.819 0.071 0.321
O 4f 0.216 0.142 0.984
O 4f 0.315 0.365 0.446
O 2e 0.380 0.750 0.875
O 2e 0.117 0.750 0.359
O 4f 0.626 0.442 0.849
Er has 8 O at 2.19–2.56 Å; Cr has 6 O at 1.83–2.03 Å; In has 6 O at 2.07–2.32 Å.

The relaxation of S800 on the coarser k-mesh, printed by the script:
step   energy/eV  volume/Å³  force/(eV/Å)  pressure/GPa  cycles
   1  -489.75613    354.474        0.1978        -0.572      30
   2  -489.78631    353.656        0.0627         0.075      16
   3   -489.7873    353.679        0.0181         0.032      23

VASP's OSZICAR for S800, on the final 5×4×2 k-mesh:
       N       E                     dE             d eps       ncg     rms          rms(c)
DAV:   1     0.868528378707E+04    0.86853E+04   -0.74863E+04 24568   0.589E+03
DAV:   2     0.357226313780E+04   -0.51130E+04   -0.45270E+04 19744   0.199E+03
DAV:   3     0.898058573660E+03   -0.26742E+04   -0.25123E+04 24288   0.105E+03
DAV:   4    -0.926296426986E+02   -0.99069E+03   -0.90648E+03 28644   0.743E+02
DAV:   5    -0.437576934170E+03   -0.34495E+03   -0.31968E+03 27633   0.564E+02
DAV:   6    -0.569290853588E+03   -0.13171E+03   -0.12471E+03 29484   0.364E+02    0.117E+02
DAV:   7    -0.476573215300E+03    0.92718E+02   -0.48136E+02 27440   0.271E+02    0.652E+01
DAV:   8    -0.482279601170E+03   -0.57064E+01   -0.18204E+02 29744   0.146E+02    0.403E+01
DAV:   9    -0.485649004588E+03   -0.33694E+01   -0.59324E+01 29528   0.907E+01    0.302E+01
DAV:  10    -0.488176092792E+03   -0.25271E+01   -0.35184E+01 29530   0.598E+01    0.146E+01
DAV:  11    -0.489306776765E+03   -0.11307E+01   -0.14112E+01 29720   0.453E+01    0.111E+01
DAV:  12    -0.489727836605E+03   -0.42106E+00   -0.52272E+00 29742   0.172E+01    0.901E+00
DAV:  13    -0.489773107833E+03   -0.45271E-01   -0.22858E+00 29656   0.132E+01    0.755E+00
DAV:  14    -0.489722855181E+03    0.50253E-01   -0.15359E+00 29741   0.123E+01    0.351E+00
DAV:  15    -0.489785259524E+03   -0.62404E-01   -0.67831E-01 29744   0.802E+00    0.141E+00
DAV:  16    -0.489809538385E+03   -0.24279E-01   -0.28562E-01 29737   0.502E+00    0.122E+00
DAV:  17    -0.489818329556E+03   -0.87912E-02   -0.11414E-01 29744   0.287E+00    0.928E-01
DAV:  18    -0.489821349935E+03   -0.30204E-02   -0.50345E-02 29316   0.176E+00    0.702E-01
DAV:  19    -0.489823608758E+03   -0.22588E-02   -0.25497E-02 29128   0.126E+00    0.377E-01
DAV:  20    -0.489824670303E+03   -0.10615E-02   -0.11702E-02 29692   0.682E-01    0.266E-01
DAV:  21    -0.489825202990E+03   -0.53269E-03   -0.57871E-03 26480   0.486E-01    0.156E-01
DAV:  22    -0.489825451445E+03   -0.24845E-03   -0.28461E-03 21348   0.319E-01    0.118E-01
DAV:  23    -0.489825563732E+03   -0.11229E-03   -0.14962E-03 21520   0.258E-01    0.673E-02
DAV:  24    -0.489825638313E+03   -0.74581E-04   -0.76669E-04 21422   0.168E-01    0.473E-02
DAV:  25    -0.489825674400E+03   -0.36087E-04   -0.34731E-04 16664   0.142E-01    0.281E-02
DAV:  26    -0.489825691550E+03   -0.17150E-04   -0.17269E-04 15836   0.888E-02    0.230E-02
DAV:  27    -0.489825700170E+03   -0.86197E-05   -0.87783E-05 15160   0.673E-02
   1 F= -.48982570E+03 E0= -.48982570E+03  d E =-.623383E-22  mag=     7.9999

Er2Cr2O7, as DFT relaxed it:
Fd-3m (origin choice 1); a 9.842, b 9.842, c 9.842, α 90.0, β 90.0, γ 90.0
Er 16d 0.125 0.625 0.125
Cr 16c 0.125 0.125 0.125
O 48f 0.296 0.000 0.500
O 8b 0.250 0.750 0.250
Er has 8 O at 2.13–2.42 Å; Cr has 6 O at 1.91 Å.

The relaxation of Er2Cr2O7 on the coarser k-mesh, printed by the script:
step   energy/eV  volume/Å³  force/(eV/Å)  pressure/GPa  cycles
   1  -348.76093    241.394        0.2371        -2.946      25
   2  -348.80726    238.365         0.012         0.044      12

VASP's OSZICAR for Er2Cr2O7, on the final 6×6×6 k-mesh:
       N       E                     dE             d eps       ncg     rms          rms(c)
DAV:   1     0.514918977134E+04    0.51492E+04   -0.67147E+04  8616   0.227E+03
DAV:   2     0.100002735645E+04   -0.41492E+04   -0.39659E+04  9632   0.118E+03
DAV:   3    -0.554846777245E+02   -0.10555E+04   -0.98852E+03 13832   0.748E+02
DAV:   4    -0.358432560599E+03   -0.30295E+03   -0.26678E+03 14608   0.400E+02
DAV:   5    -0.446939601193E+03   -0.88507E+02   -0.84337E+02 14768   0.252E+02
DAV:   6    -0.461811027393E+03   -0.14871E+02   -0.14506E+02 14664   0.104E+02    0.955E+01
DAV:   7    -0.348258166125E+03    0.11355E+03   -0.13269E+02 13976   0.137E+02    0.569E+01
DAV:   8    -0.347955786038E+03    0.30238E+00   -0.51108E+01 14560   0.623E+01    0.471E+01
DAV:   9    -0.348459969394E+03   -0.50418E+00   -0.76926E+00 13168   0.486E+01    0.356E+01
DAV:  10    -0.349187872062E+03   -0.72790E+00   -0.12721E+01 14184   0.249E+01    0.885E+00
DAV:  11    -0.348923753850E+03    0.26412E+00   -0.23104E+00 14464   0.187E+01    0.556E+00
DAV:  12    -0.348820636475E+03    0.10312E+00   -0.10660E+00 14688   0.797E+00    0.233E+00
DAV:  13    -0.348817413798E+03    0.32227E-02   -0.10832E-01 12832   0.548E+00    0.868E-01
DAV:  14    -0.348818961785E+03   -0.15480E-02   -0.65542E-02 14376   0.189E+00    0.338E-01
DAV:  15    -0.348819838764E+03   -0.87698E-03   -0.11401E-02 14240   0.122E+00    0.304E-01
DAV:  16    -0.348819900304E+03   -0.61540E-04   -0.32529E-03 14616   0.582E-01    0.271E-01
DAV:  17    -0.348819825768E+03    0.74537E-04   -0.20333E-03 13968   0.399E-01    0.761E-02
DAV:  18    -0.348819843140E+03   -0.17372E-04   -0.30899E-04 12888   0.188E-01    0.404E-02
DAV:  19    -0.348819853350E+03   -0.10210E-04   -0.15309E-04 12232   0.935E-02    0.247E-02
DAV:  20    -0.348819859117E+03   -0.57667E-05   -0.23805E-05  8544   0.684E-02
   1 F= -.34881986E+03 E0= -.34880269E+03  d E =-.343421E-01  mag=     8.0001

ErInO3, as DFT relaxed it:
P63cm; a 6.218, b 6.218, c 12.182, α 90.0, β 90.0, γ 120.0
Er 4b 0.667 0.333 0.730
Er 2a 0.000 0.000 0.766
In 6c 0.667 0.667 0.996
O 6c 0.697 0.697 0.168
O 6c 0.634 0.634 0.826
O 4b 0.667 0.333 0.527
O 2a 0.000 0.000 0.961
Er has 7 O at 2.23–2.47 Å; In has 5 O at 2.08–2.12 Å.

The relaxation of ErInO3 on the coarser k-mesh, printed by the script:
step   energy/eV  volume/Å³  force/(eV/Å)  pressure/GPa  cycles
   1  -527.31778    415.086        0.1688        -2.904      20
   2  -527.39371    407.639        0.0121         0.131      13
   3  -527.39401    407.955        0.0024        -0.057      27

VASP's OSZICAR for ErInO3, on the final 4×4×2 k-mesh:
       N       E                     dE             d eps       ncg     rms          rms(c)
DAV:   1    -0.527799956229E+03   -0.52780E+03   -0.97265E+00  4928   0.337E+01    0.639E+00
DAV:   2    -0.527383959860E+03    0.41600E+00   -0.15244E+00  4944   0.208E+01    0.200E+00
DAV:   3    -0.527402168078E+03   -0.18208E-01   -0.68610E-01  4976   0.717E+00    0.239E+00
DAV:   4    -0.527409862697E+03   -0.76946E-02   -0.79712E-02  4816   0.416E+00    0.291E+00
DAV:   5    -0.527408003423E+03    0.18593E-02   -0.12599E-02  4968   0.151E+00    0.332E+00
DAV:   6    -0.527410655557E+03   -0.26521E-02   -0.14240E-02  4632   0.197E+00    0.434E+00
DAV:   7    -0.527418791663E+03   -0.81361E-02   -0.31849E-02  4652   0.382E+00    0.738E+00
DAV:   8    -0.527453683906E+03   -0.34892E-01   -0.58446E-02  4880   0.268E+00    0.122E+01
DAV:   9    -0.527443268090E+03    0.10416E-01   -0.96376E-03  4620   0.156E+00    0.104E+01
DAV:  10    -0.527442625277E+03    0.64281E-03   -0.15089E-03  4976   0.370E-01    0.103E+01
DAV:  11    -0.527441423749E+03    0.12015E-02   -0.21851E-04  3820   0.190E-01    0.100E+01
DAV:  12    -0.527441399237E+03    0.24511E-04   -0.57575E-05  3064   0.102E-01    0.101E+01
DAV:  13    -0.527432086289E+03    0.93129E-02   -0.50045E-02  4520   0.344E+00    0.953E+00
DAV:  14    -0.527420555450E+03    0.11531E-01   -0.18045E-02  4992   0.114E+00    0.748E+00
DAV:  15    -0.527408706701E+03    0.11849E-01   -0.16042E-02  4736   0.102E+00    0.436E+00
DAV:  16    -0.527402504151E+03    0.62026E-02   -0.18044E-02  4864   0.140E+00    0.147E+00
DAV:  17    -0.527402057876E+03    0.44628E-03   -0.51938E-03  4916   0.740E-01    0.614E-01
DAV:  18    -0.527401884617E+03    0.17326E-03   -0.17071E-03  4824   0.428E-01    0.390E-01
DAV:  19    -0.527401424146E+03    0.46047E-03   -0.40001E-03  4608   0.732E-01    0.642E-01
DAV:  20    -0.527401600888E+03   -0.17674E-03   -0.15552E-03  4992   0.368E-01    0.639E-01
DAV:  21    -0.527401493860E+03    0.10703E-03   -0.17520E-04  3844   0.261E-01    0.267E-01
DAV:  22    -0.527401482948E+03    0.10913E-04   -0.25860E-05  2448   0.991E-02    0.190E-01
DAV:  23    -0.527401459439E+03    0.23509E-04   -0.11694E-04  3244   0.659E-02    0.651E-02
DAV:  24    -0.527401438269E+03    0.21170E-04   -0.16769E-05  2144   0.716E-02    0.503E-02
DAV:  25    -0.527401437105E+03    0.11637E-05   -0.84940E-06  2020   0.561E-02
   1 F= -.52740144E+03 E0= -.52740144E+03  d E =-.704694E-29

CrO2, as DFT relaxed it:
P42/mnm; a 4.392, b 4.392, c 2.910, α 90.0, β 90.0, γ 90.0
Cr 2b 0.000 0.000 0.500
O 4f 0.197 0.197 0.000
Cr has 6 O at 1.88–1.90 Å.

The relaxation of CrO2 on the coarser k-mesh, printed by the script:
step  energy/eV  volume/Å³  force/(eV/Å)  pressure/GPa  cycles
   1  -69.54626     56.649        0.0017        -2.257      20
   2  -69.55044     56.131        0.0031         0.035      12

VASP's OSZICAR for CrO2, on the final 11×8×8 k-mesh:
       N       E                     dE             d eps       ncg     rms          rms(c)
DAV:   1     0.904352912943E+03    0.90435E+03   -0.31812E+04 21640   0.225E+03
DAV:   2    -0.629179931890E+01   -0.91064E+03   -0.84141E+03 22504   0.107E+03
DAV:   3    -0.107431330067E+03   -0.10114E+03   -0.96073E+02 28320   0.374E+02
DAV:   4    -0.111060517385E+03   -0.36292E+01   -0.35512E+01 27848   0.713E+01
DAV:   5    -0.111149607857E+03   -0.89090E-01   -0.88353E-01 25576   0.108E+01
DAV:   6    -0.111155191897E+03   -0.55840E-02   -0.55676E-02 27328   0.263E+00    0.362E+01
DAV:   7    -0.716274795049E+02    0.39528E+02   -0.22968E+01 24208   0.122E+02    0.193E+01
DAV:   8    -0.705630622158E+02    0.10644E+01   -0.16121E+01 28016   0.104E+02    0.190E+01
DAV:   9    -0.696190111544E+02    0.94405E+00   -0.35367E+00 27000   0.705E+01    0.138E+01
DAV:  10    -0.700093136666E+02   -0.39030E+00   -0.10343E+00 27680   0.368E+01    0.785E+00
DAV:  11    -0.695833265322E+02    0.42599E+00   -0.43814E-01 24944   0.271E+01    0.236E+00
DAV:  12    -0.695573762033E+02    0.25950E-01   -0.15287E-01 27456   0.104E+01    0.636E-01
DAV:  13    -0.695558526529E+02    0.15236E-02   -0.10151E-02 27152   0.179E+00    0.379E-01
DAV:  14    -0.695538251982E+02    0.20275E-02   -0.39629E-03 27240   0.230E+00    0.993E-02
DAV:  15    -0.695538684105E+02   -0.43212E-04   -0.52770E-04 26760   0.456E-01    0.352E-02
DAV:  16    -0.695538877072E+02   -0.19297E-04   -0.43954E-05 25816   0.129E-01    0.236E-02
DAV:  17    -0.695538859091E+02    0.17981E-05   -0.96656E-06 16488   0.999E-02
   1 F= -.69553886E+02 E0= -.69551331E+02  d E =-.510987E-02  mag=     3.9998

Cr2O3, as DFT relaxed it:
R-3c; a 4.989, b 4.989, c 13.483, α 90.0, β 90.0, γ 120.0
Cr 12c 0.667 0.333 0.183
O 18e 0.968 0.635 0.083
Cr has 6 O at 1.97–2.02 Å.

The relaxation of Cr2O3 on the coarser k-mesh, printed by the script:
step   energy/eV  volume/Å³  force/(eV/Å)  pressure/GPa  cycles
   1  -125.20047     97.731         0.041        -2.183      20
   2  -125.20752     96.862         0.002         0.048      12

VASP's OSZICAR for Cr2O3, on the final 6×6×5 k-mesh:
       N       E                     dE             d eps       ncg     rms          rms(c)
DAV:   1     0.262014590290E+04    0.26201E+04   -0.46085E+04 17496   0.254E+03
DAV:   2     0.313945254536E+03   -0.23062E+04   -0.22123E+04 18536   0.123E+03
DAV:   3    -0.112412823121E+03   -0.42636E+03   -0.38889E+03 26088   0.647E+02
DAV:   4    -0.176293070369E+03   -0.63880E+02   -0.58366E+02 27296   0.270E+02
DAV:   5    -0.183429875734E+03   -0.71368E+01   -0.67294E+01 27408   0.871E+01
DAV:   6    -0.184314803498E+03   -0.88493E+00   -0.83574E+00 27376   0.275E+01    0.397E+01
DAV:   7    -0.126595461738E+03    0.57719E+02   -0.48602E+01 23544   0.126E+02    0.211E+01
DAV:   8    -0.124658445847E+03    0.19370E+01   -0.32860E+01 26400   0.821E+01    0.165E+01
DAV:   9    -0.124946204888E+03   -0.28776E+00   -0.22139E+00 26336   0.337E+01    0.139E+01
DAV:  10    -0.124740720244E+03    0.20548E+00   -0.32015E+00 27744   0.235E+01    0.843E+00
DAV:  11    -0.125186713879E+03   -0.44599E+00   -0.60008E-01 27104   0.147E+01    0.193E+00
DAV:  12    -0.125204193549E+03   -0.17480E-01   -0.23682E-01 28160   0.803E+00    0.713E-01
DAV:  13    -0.125205159195E+03   -0.96565E-03   -0.14523E-02 26944   0.229E+00    0.452E-01
DAV:  14    -0.125206910814E+03   -0.17516E-02   -0.21843E-03 28128   0.757E-01    0.130E-01
DAV:  15    -0.125207086922E+03   -0.17611E-03   -0.14173E-04 27360   0.201E-01    0.573E-02
DAV:  16    -0.125207090266E+03   -0.33440E-05   -0.12172E-04 25680   0.265E-01    0.486E-02
DAV:  17    -0.125207101781E+03   -0.11515E-04   -0.12713E-05 16480   0.654E-02    0.246E-02
DAV:  18    -0.125207115365E+03   -0.13584E-04   -0.15745E-05 15416   0.545E-02    0.749E-03
DAV:  19    -0.125207118925E+03   -0.35599E-05   -0.43018E-06 10856   0.344E-02    0.618E-03
DAV:  20    -0.125207115855E+03    0.30704E-05   -0.72442E-07  9680   0.230E-02    0.475E-03
DAV:  21    -0.125207114500E+03    0.13543E-05   -0.90516E-07  9680   0.215E-02
   1 F= -.12520711E+03 E0= -.12520711E+03  d E =-.150362E-13  mag=    12.0000

CrInO3, as DFT relaxed it:
Pnma; a 5.365, b 7.544, c 5.155, α 90.0, β 90.0, γ 90.0
Cr 4a 0.000 0.000 0.000
In 4c 0.062 0.750 0.479
O 4c 0.557 0.250 0.375
O 8d 0.805 0.567 0.308
Cr has 6 O at 1.97–2.02 Å; In has 6 O at 2.14–2.41 Å.

The relaxation of CrInO3 on the coarser k-mesh, printed by the script:
step   energy/eV  volume/Å³  force/(eV/Å)  pressure/GPa  cycles
   1  -267.35503    210.803        0.0636        -2.042      33
   2  -267.37415    208.611        0.0068         0.053      13

VASP's OSZICAR for CrInO3, on the final 5×5×3 k-mesh:
       N       E                     dE             d eps       ncg     rms          rms(c)
DAV:   1     0.572843879552E+04    0.57284E+04   -0.57744E+04 14127   0.740E+03
DAV:   2     0.223556784622E+04   -0.34929E+04   -0.31047E+04 12048   0.216E+03
DAV:   3     0.510980212078E+03   -0.17246E+04   -0.16271E+04 14057   0.110E+03
DAV:   4    -0.899943534921E+02   -0.60097E+03   -0.55658E+03 15324   0.795E+02
DAV:   5    -0.275413505938E+03   -0.18542E+03   -0.17386E+03 15856   0.596E+02
DAV:   6    -0.338335559287E+03   -0.62922E+02   -0.60291E+02 16554   0.345E+02    0.663E+01
DAV:   7    -0.260216569470E+03    0.78119E+02   -0.22330E+02 15704   0.267E+02    0.302E+01
DAV:   8    -0.264549338539E+03   -0.43328E+01   -0.82736E+01 16560   0.127E+02    0.213E+01
DAV:   9    -0.266112313048E+03   -0.15630E+01   -0.24999E+01 16560   0.816E+01    0.151E+01
DAV:  10    -0.267066593755E+03   -0.95428E+00   -0.10229E+01 16528   0.562E+01    0.815E+00
DAV:  11    -0.267413697253E+03   -0.34710E+00   -0.27328E+00 16552   0.299E+01    0.564E+00
DAV:  12    -0.267436728761E+03   -0.23032E-01   -0.57935E-01 16557   0.129E+01    0.570E+00
DAV:  13    -0.267477118482E+03   -0.40390E-01   -0.15949E-01 16520   0.673E+00    0.762E+00
DAV:  14    -0.267366085593E+03    0.11103E+00   -0.49698E-01 14893   0.168E+01    0.207E+00
DAV:  15    -0.267375238073E+03   -0.91525E-02   -0.92316E-02 16520   0.456E+00    0.164E+00
DAV:  16    -0.267376532911E+03   -0.12948E-02   -0.14598E-02 16546   0.198E+00    0.151E+00
DAV:  17    -0.267392892343E+03   -0.16359E-01   -0.49072E-02 15106   0.432E+00    0.144E+00
DAV:  18    -0.267396687645E+03   -0.37953E-02   -0.17492E-02 16468   0.203E+00    0.349E+00
DAV:  19    -0.267387839049E+03    0.88486E-02   -0.14868E-02 14569   0.200E+00    0.242E+00
DAV:  20    -0.267383043063E+03    0.47960E-02   -0.11159E-02 14499   0.189E+00    0.522E+00
DAV:  21    -0.267382635780E+03    0.40728E-03   -0.16962E-03 16209   0.811E-01    0.452E+00
DAV:  22    -0.267381318481E+03    0.13173E-02   -0.46547E-04 14547   0.554E-01    0.378E+00
DAV:  23    -0.267378377200E+03    0.29413E-02   -0.18448E-03 14583   0.115E+00    0.273E+00
DAV:  24    -0.267376297032E+03    0.20802E-02   -0.27758E-03 14893   0.114E+00    0.146E+00
DAV:  25    -0.267376118962E+03    0.17807E-03   -0.97619E-04 14779   0.399E-01    0.110E+00
DAV:  26    -0.267375856618E+03    0.26234E-03   -0.21534E-04 12471   0.259E-01    0.103E+00
DAV:  27    -0.267375604374E+03    0.25224E-03   -0.19756E-04 11934   0.179E-01    0.834E-01
DAV:  28    -0.267375408244E+03    0.19613E-03   -0.15928E-04 12932   0.151E-01    0.639E-01
DAV:  29    -0.267375175182E+03    0.23306E-03   -0.25131E-04 12985   0.301E-01    0.379E-01
DAV:  30    -0.267375092944E+03    0.82237E-04   -0.26577E-04 12805   0.258E-01    0.195E-01
DAV:  31    -0.267375085397E+03    0.75476E-05   -0.95551E-05 12366   0.136E-01    0.970E-02
DAV:  32    -0.267375076329E+03    0.90679E-05   -0.22266E-05  7526   0.105E-01    0.433E-02
DAV:  33    -0.267375076594E+03   -0.26523E-06   -0.89043E-05 11763   0.979E-02    0.595E-03
DAV:  34    -0.267375075625E+03    0.96962E-06   -0.77892E-06  5859   0.709E-02
   1 F= -.26737508E+03 E0= -.26737508E+03  d E =-.263225E-11  mag=    11.9999

Cr3In2O8, as DFT relaxed it:
C2/m; a 10.540, b 5.868, c 4.956, α 90.0, β 110.3, γ 90.0
Cr 2c 0.000 0.000 0.500
Cr 4g 0.000 0.741 0.000
In 4i 0.777 0.500 0.337
O 4i 0.604 0.000 0.928
O 4i 0.604 0.500 0.916
O 8j 0.885 0.225 0.600
Cr has 6 O at 1.90–2.00 Å; In has 6 O at 2.11–2.26 Å.

The relaxation of Cr3In2O8 on the coarser k-mesh, printed by the script:
step   energy/eV  volume/Å³  force/(eV/Å)  pressure/GPa  cycles
   1   -168.4629    144.961        0.1134        -1.486      22
   2  -168.47612    143.709        0.0205         0.008      13
   3  -168.47635    143.709        0.0077         0.115      15

VASP's OSZICAR for Cr3In2O8, on the final 7×7×7 k-mesh:
       N       E                     dE             d eps       ncg     rms          rms(c)
DAV:   1     0.306710550414E+04    0.30671E+04   -0.49066E+04 48644   0.653E+03
DAV:   2     0.798441153558E+03   -0.22687E+04   -0.21254E+04 52236   0.181E+03
DAV:   3     0.272868727180E+02   -0.77115E+03   -0.72401E+03 58128   0.931E+02
DAV:   4    -0.178805443624E+03   -0.20609E+03   -0.19257E+03 59452   0.582E+02
DAV:   5    -0.224306373437E+03   -0.45501E+02   -0.43259E+02 60136   0.334E+02
DAV:   6    -0.236332295957E+03   -0.12026E+02   -0.11543E+02 60784   0.166E+02    0.527E+01
DAV:   7    -0.167163798320E+03    0.69168E+02   -0.81011E+01 56960   0.190E+02    0.240E+01
DAV:   8    -0.167792130891E+03   -0.62833E+00   -0.25603E+01 60800   0.751E+01    0.202E+01
DAV:   9    -0.168196835297E+03   -0.40470E+00   -0.48713E+00 60560   0.447E+01    0.161E+01
DAV:  10    -0.168340132967E+03   -0.14330E+00   -0.36612E+00 59504   0.392E+01    0.768E+00
DAV:  11    -0.168543233233E+03   -0.20310E+00   -0.10386E+00 60776   0.146E+01    0.511E+00
DAV:  12    -0.168538279434E+03    0.49538E-02   -0.14032E-01 60580   0.722E+00    0.460E+00
DAV:  13    -0.168489490950E+03    0.48788E-01   -0.33645E-01 60172   0.136E+01    0.168E+00
DAV:  14    -0.168488705835E+03    0.78512E-03   -0.51721E-02 60348   0.406E+00    0.854E-01
DAV:  15    -0.168488882674E+03   -0.17684E-03   -0.76273E-03 60552   0.125E+00    0.388E-01
DAV:  16    -0.168488355966E+03    0.52671E-03   -0.27771E-03 59596   0.112E+00    0.166E-01
DAV:  17    -0.168488312075E+03    0.43891E-04   -0.87927E-04 60556   0.393E-01    0.630E-02
DAV:  18    -0.168488366641E+03   -0.54566E-04   -0.21580E-04 58668   0.415E-01    0.741E-02
DAV:  19    -0.168488346269E+03    0.20371E-04   -0.52942E-05 43420   0.196E-01    0.349E-02
DAV:  20    -0.168488345985E+03    0.28428E-06   -0.26055E-05 37876   0.112E-01
   1 F= -.16848835E+03 E0= -.16847622E+03  d E =-.242475E-01  mag=     7.9999

Er5Cr2O12, as DFT relaxed it:
C2; a 11.919, b 5.725, c 7.082, α 90.0, β 107.4, γ 90.0
Er 4c 0.694 0.005 0.359
Er 4c 0.690 0.002 0.831
Er 2b 0.000 0.005 0.500
Cr 2a 0.000 0.225 0.000
Cr 2a 0.000 0.742 0.000
O 4c 0.999 0.000 0.822
O 4c 0.663 0.240 0.080
O 4c 0.656 0.763 0.078
O 4c 0.654 0.254 0.578
O 4c 0.652 0.754 0.574
O 4c 0.500 0.997 0.185
Er has 6 or 7 O at 2.24–2.36 Å; Cr has 6 O at 1.79–2.04 Å.

The relaxation of Er5Cr2O12 on the coarser k-mesh, printed by the script:
step   energy/eV  volume/Å³  force/(eV/Å)  pressure/GPa  cycles
   1  -335.11856    233.093        0.3511        -2.171      25
   2  -335.16121    230.486        0.1304         0.086      12
   3  -335.16239     230.51        0.0266         0.087      13
   4  -335.16254    230.605        0.0078          0.07      15

VASP's OSZICAR for Er5Cr2O12, on the final 5×4×4 k-mesh:
       N       E                     dE             d eps       ncg     rms          rms(c)
DAV:   1     0.374175812592E+04    0.37418E+04   -0.53652E+04 18952   0.207E+03
DAV:   2     0.686234231349E+03   -0.30555E+04   -0.29204E+04 22368   0.111E+03
DAV:   3    -0.102015447956E+03   -0.78825E+03   -0.73577E+03 30523   0.652E+02
DAV:   4    -0.349086666334E+03   -0.24707E+03   -0.21940E+03 32032   0.338E+02
DAV:   5    -0.409876518746E+03   -0.60790E+02   -0.58820E+02 32464   0.201E+02
DAV:   6    -0.418879609545E+03   -0.90031E+01   -0.88341E+01 32248   0.737E+01    0.918E+01
DAV:   7    -0.336436525405E+03    0.82443E+02   -0.91149E+01 31048   0.111E+02    0.611E+01
DAV:   8    -0.336632455332E+03   -0.19593E+00   -0.56725E+01 31984   0.670E+01    0.516E+01
DAV:   9    -0.335135299540E+03    0.14972E+01   -0.15684E+01 29208   0.608E+01    0.453E+01
DAV:  10    -0.335494594683E+03   -0.35930E+00   -0.73429E+00 31184   0.511E+01    0.262E+01
DAV:  11    -0.336171899929E+03   -0.67731E+00   -0.53523E+00 31608   0.384E+01    0.119E+01
DAV:  12    -0.335134124156E+03    0.10378E+01   -0.22539E+00 31728   0.295E+01    0.412E+00
DAV:  13    -0.335127511571E+03    0.66126E-02   -0.71156E-01 31944   0.747E+00    0.166E+00
DAV:  14    -0.335134513443E+03   -0.70019E-02   -0.10963E-01 31079   0.448E+00    0.184E+00
DAV:  15    -0.335140467425E+03   -0.59540E-02   -0.42194E-02 31920   0.198E+00    0.168E+00
DAV:  16    -0.335150346671E+03   -0.98792E-02   -0.27733E-02 32280   0.181E+00    0.144E+00
DAV:  17    -0.335159541057E+03   -0.91944E-02   -0.63174E-02 31408   0.309E+00    0.103E+00
DAV:  18    -0.335158227797E+03    0.13133E-02   -0.22424E-02 30879   0.236E+00    0.646E-01
DAV:  19    -0.335160435349E+03   -0.22076E-02   -0.84371E-03 31872   0.103E+00    0.483E-01
DAV:  20    -0.335162173616E+03   -0.17383E-02   -0.44260E-03 31853   0.101E+00    0.189E-01
DAV:  21    -0.335162741178E+03   -0.56756E-03   -0.29420E-03 32064   0.552E-01    0.127E-01
DAV:  22    -0.335162716851E+03    0.24327E-04   -0.44598E-04 31220   0.345E-01    0.729E-02
DAV:  23    -0.335162734343E+03   -0.17493E-04   -0.95590E-05 26440   0.135E-01    0.265E-02
DAV:  24    -0.335162730612E+03    0.37314E-05   -0.14833E-05 17076   0.592E-02
   1 F= -.33516273E+03 E0= -.33516251E+03  d E =-.435119E-03  mag=     3.0000

Er2Cr3O12, as DFT relaxed it:
Fddd (origin choice 1); a 6.145, b 9.966, c 29.675, α 90.0, β 90.0, γ 90.0
Er 16g 0.500 0.000 0.169
Cr 8b 0.250 0.750 0.250
Cr 16g 0.250 0.250 0.415
O 32h 0.338 0.411 0.195
O 32h 0.329 0.908 0.366
O 32h 0.349 0.905 0.032
Er has 8 O at 2.20–2.45 Å; Cr has 4 O at 1.61–1.67 Å.

The relaxation of Er2Cr3O12 on the coarser k-mesh, printed by the script:
step   energy/eV  volume/Å³  force/(eV/Å)  pressure/GPa  cycles
   1  -457.48876    469.696        0.3248        -3.634      11
   2  -457.59073     460.36        0.3195        -2.148      14
   3  -457.63961    454.326          0.02         0.024      15

VASP's OSZICAR for Er2Cr3O12, on the final 5×5×2 k-mesh:
       N       E                     dE             d eps       ncg     rms          rms(c)
DAV:   1    -0.458296712444E+03   -0.45830E+03   -0.64552E+00 11952   0.320E+01    0.799E+00
DAV:   2    -0.459864730266E+03   -0.15680E+01   -0.41397E+00 11480   0.515E+01    0.141E+01
DAV:   3    -0.457621782082E+03    0.22429E+01   -0.15275E+00 11032   0.377E+01    0.192E+00
DAV:   4    -0.457643390297E+03   -0.21608E-01   -0.30450E-01 12120   0.450E+00    0.786E-01
DAV:   5    -0.457643077446E+03    0.31285E-03   -0.31511E-02 11744   0.270E+00    0.557E-01
DAV:   6    -0.457640965717E+03    0.21117E-02   -0.94564E-03 11080   0.197E+00    0.281E-01
DAV:   7    -0.457641079152E+03   -0.11344E-03   -0.51850E-03 12208   0.686E-01    0.190E-01
DAV:   8    -0.457641055846E+03    0.23306E-04   -0.85900E-04 11448   0.286E-01    0.120E-01
DAV:   9    -0.457640946410E+03    0.10944E-03   -0.23943E-04  9992   0.157E-01    0.519E-02
DAV:  10    -0.457640947229E+03   -0.81952E-06   -0.64992E-05  7648   0.988E-02
   1 F= -.45764095E+03 E0= -.45764095E+03  d E =-.414733E-61

CrIn3O6, as DFT relaxed it:
R-3; a 8.932, b 8.932, c 10.535, α 90.0, β 90.0, γ 120.0
Cr 3a 0.000 0.000 0.000
Cr 3b 0.000 0.000 0.500
In 18f 0.733 0.958 0.707
O 18f 0.871 0.357 0.430
O 18f 0.973 0.158 0.617
Cr has 6 O at 1.98–2.00 Å; In has 6 O at 2.13–2.24 Å.

The relaxation of CrIn3O6 on the coarser k-mesh, printed by the script:
step   energy/eV  volume/Å³  force/(eV/Å)  pressure/GPa  cycles
   1  -276.29354    245.279         0.041        -1.922      31
   2  -276.30982    242.601         0.005         0.074      13

VASP's OSZICAR for CrIn3O6, on the final 4×4×4 k-mesh:
       N       E                     dE             d eps       ncg     rms          rms(c)
DAV:   1     0.549105572484E+04    0.54911E+04   -0.46756E+04 10132   0.802E+03
DAV:   2     0.245698497517E+04   -0.30341E+04   -0.26055E+04  8502   0.231E+03
DAV:   3     0.691152696626E+03   -0.17658E+04   -0.16581E+04 10008   0.105E+03
DAV:   4     0.252056412817E+02   -0.66595E+03   -0.61922E+03 10872   0.879E+02
DAV:   5    -0.236886308150E+03   -0.26209E+03   -0.24599E+03 11978   0.683E+02
DAV:   6    -0.325305546138E+03   -0.88419E+02   -0.84347E+02 12764   0.447E+02    0.712E+01
DAV:   7    -0.269868104906E+03    0.55437E+02   -0.30423E+02 12380   0.307E+02    0.319E+01
DAV:   8    -0.275320911498E+03   -0.54528E+01   -0.86296E+01 12768   0.147E+02    0.228E+01
DAV:   9    -0.274509712752E+03    0.81120E+00   -0.28898E+01 12760   0.105E+02    0.127E+01
DAV:  10    -0.275865497359E+03   -0.13558E+01   -0.11640E+01 12758   0.594E+01    0.146E+01
DAV:  11    -0.276098322915E+03   -0.23283E+00   -0.24441E+00 12768   0.305E+01    0.172E+01
DAV:  12    -0.276506127510E+03   -0.40780E+00   -0.10718E+00 12766   0.166E+01    0.119E+01
DAV:  13    -0.276375748929E+03    0.13038E+00   -0.34129E-01 12768   0.148E+01    0.105E+01
DAV:  14    -0.276364216162E+03    0.11533E-01   -0.12069E-01 12768   0.482E+00    0.821E+00
DAV:  15    -0.276367479251E+03   -0.32631E-02   -0.21090E-02 12072   0.292E+00    0.798E+00
DAV:  16    -0.276355546877E+03    0.11932E-01   -0.87479E-03 11528   0.263E+00    0.709E+00
DAV:  17    -0.276327332618E+03    0.28214E-01   -0.26843E-02 11216   0.590E+00    0.416E+00
DAV:  18    -0.276321927098E+03    0.54055E-02   -0.18991E-02 12768   0.207E+00    0.312E+00
DAV:  19    -0.276321388487E+03    0.53861E-03   -0.20576E-03 11936   0.775E-01    0.299E+00
DAV:  20    -0.276319885595E+03    0.15029E-02   -0.97019E-04 11400   0.564E-01    0.271E+00
DAV:  21    -0.276319414178E+03    0.47142E-03   -0.24143E-04 10744   0.261E-01    0.268E+00
DAV:  22    -0.276316845666E+03    0.25685E-02   -0.98667E-04 10296   0.111E+00    0.253E+00
DAV:  23    -0.276310856580E+03    0.59891E-02   -0.24767E-02 11192   0.578E+00    0.597E-01
DAV:  24    -0.276311503597E+03   -0.64702E-03   -0.72215E-03 12768   0.158E+00    0.203E-01
DAV:  25    -0.276311588400E+03   -0.84803E-04   -0.10680E-03 11920   0.584E-01    0.112E-01
DAV:  26    -0.276311603994E+03   -0.15595E-04   -0.16975E-04  9112   0.259E-01    0.857E-02
DAV:  27    -0.276311598659E+03    0.53358E-05   -0.22290E-05  6576   0.181E-01
   1 F= -.27631160E+03 E0= -.27631160E+03  d E =-.786079E-41  mag=     5.9998

Er2CrO6, as DFT relaxed it:
C2/c; a 13.029, b 4.285, c 8.001, α 90.0, β 108.7, γ 90.0
Er 8f 0.824 0.488 0.914
Cr 4e 0.000 0.043 0.750
O 8f 0.740 0.533 0.121
O 8f 0.501 0.228 0.085
O 8f 0.893 0.824 0.692
Er has 7 O at 2.20–2.51 Å; Cr has 4 O at 1.62–1.65 Å.

The relaxation of Er2CrO6 on the coarser k-mesh, printed by the script:
step   energy/eV  volume/Å³  force/(eV/Å)  pressure/GPa  cycles
   1  -292.25123    217.097        0.2701        -3.422      10
   2    -292.332      214.4        0.1603        -1.982      12
   3  -292.36878    212.173        0.0451        -0.373      12
   4  -292.37336    211.176        0.0464           0.2      12
   5  -292.37387    211.282        0.0247         0.215      13
   6  -292.37464     211.53        0.0082        -0.012      14

VASP's OSZICAR for Er2CrO6, on the final 6×4×3 k-mesh:
       N       E                     dE             d eps       ncg     rms          rms(c)
DAV:   1    -0.292624849050E+03   -0.29262E+03   -0.43000E+00 12388   0.313E+01    0.548E+00
DAV:   2    -0.293256578164E+03   -0.63173E+00   -0.24916E+00 11988   0.444E+01    0.906E+00
DAV:   3    -0.292364492261E+03    0.89209E+00   -0.10795E+00 11836   0.334E+01    0.176E+00
DAV:   4    -0.292374544888E+03   -0.10053E-01   -0.14854E-01 12484   0.345E+00    0.600E-01
DAV:   5    -0.292374865788E+03   -0.32090E-03   -0.16366E-02 12708   0.163E+00    0.180E-01
DAV:   6    -0.292374864192E+03    0.15963E-05   -0.31576E-03 12508   0.713E-01    0.747E-02
DAV:   7    -0.292374910499E+03   -0.46308E-04   -0.57662E-04 12316   0.301E-01    0.500E-02
DAV:   8    -0.292374917393E+03   -0.68937E-05   -0.11836E-04 10156   0.123E-01    0.145E-02
DAV:   9    -0.292374918492E+03   -0.10989E-05   -0.25445E-05  7172   0.733E-02
   1 F= -.29237492E+03 E0= -.29237492E+03  d E =-.237217E-24

